# More states and competing phases in DFT: Ca2Hf3Se8S24

DFT here is VASP in r²SCAN+rVV10.

S9, as DFT relaxed it:
P1; a 8.260, b 9.043, c 14.022, α 77.0, β 87.6, γ 70.9
Ca 0.726 0.757 0.455
Ca 0.130 0.236 0.470
Hf 0.136 0.604 0.306
Hf 0.402 0.861 0.696
Hf 0.214 0.761 0.499
Se 0.984 0.252 0.012
Se 0.550 0.009 0.106
Se 0.236 0.191 0.259
Se 0.989 0.647 0.891
Se 0.773 0.309 0.130
Se 0.540 0.275 0.060
Se 0.521 0.907 0.869
Se 0.171 0.580 0.112
S 0.263 0.750 0.162
S 0.366 0.752 0.873
S 0.724 0.751 0.666
S 0.365 0.332 0.321
S 0.933 0.979 0.442
S 0.081 0.902 0.325
S 0.456 0.602 0.399
S 0.374 0.599 0.667
S 0.918 0.443 0.304
S 0.332 0.161 0.872
S 0.823 0.692 0.270
S 0.282 0.269 0.729
S 0.641 0.998 0.629
S 0.801 0.050 0.728
S 0.389 0.941 0.500
S 0.080 0.550 0.493
S 0.917 0.720 0.029
S 0.706 0.290 0.704
S 0.766 0.374 0.559
S 0.138 0.773 0.674
S 0.465 0.978 0.261
S 0.874 0.455 0.890
S 0.162 0.130 0.681
S 0.571 0.364 0.475
Ca has 7 or 8 S at 2.78–3.35 Å; Hf has 6 or 7 S at 2.48–2.69 Å; Se has 1 to 5 S at 2.18–4.32 Å, counting non-bonded contacts; S–S contacts of 2.00–2.18 Å.
Here and below, such counts are of S alone, and leave out any Se neighbours.

The relaxation of S9 on the coarser k-mesh, printed by the script:
step   energy/eV  volume/Å³  force/(eV/Å)  pressure/GPa  cycles
   1  -489.43957    951.057        0.3637         0.436       9
   2  -489.44884    970.197        0.3506          0.11      10
   3  -489.49056    965.284        0.0837         0.037      12
   4  -489.49302    963.421        0.0541         0.073      12
   5  -489.49429    963.879        0.0158         0.067      12

VASP's OSZICAR for S9, on the final 3×3×2 k-mesh:
       N       E                     dE             d eps       ncg     rms          rms(c)
DAV:   1    -0.489529384282E+03   -0.48953E+03   -0.92000E+00  3928   0.891E+00    0.513E+01
DAV:   2    -0.489521720260E+03    0.76640E-02   -0.64138E-01  5704   0.366E+00    0.452E+01
DAV:   3    -0.489891334181E+03   -0.36961E+00   -0.21021E+00  5064   0.402E+00    0.883E+01
DAV:   4    -0.489487442604E+03    0.40389E+00   -0.12391E+00  5048   0.350E+00    0.548E+00
DAV:   5    -0.489503984018E+03   -0.16541E-01   -0.18778E-01  4672   0.102E+00    0.569E+00
DAV:   6    -0.489503956533E+03    0.27484E-04   -0.93982E-03  5208   0.404E-01    0.273E+00
DAV:   7    -0.489503808256E+03    0.14828E-03   -0.12391E-03  5144   0.956E-02    0.770E-01
DAV:   8    -0.489503785281E+03    0.22975E-04   -0.17731E-04  5192   0.402E-02    0.343E-01
DAV:   9    -0.489503783739E+03    0.15422E-05   -0.11035E-05  2664   0.126E-02
   1 F= -.48950378E+03 E0= -.48950378E+03  d E =-.382962E-29

S10, as DFT relaxed it:
P1; a 8.259, b 8.651, c 13.977, α 78.2, β 87.6, γ 73.4
Ca 0.252 0.780 0.475
Ca 0.857 0.313 0.467
Hf 0.830 0.036 0.298
Hf 0.590 0.514 0.702
Hf 0.764 0.757 0.508
Se 0.036 0.561 0.078
Se 0.537 0.643 0.056
Se 0.280 0.697 0.269
Se 0.245 0.325 0.149
Se 0.149 0.647 0.928
Se 0.318 0.818 0.946
Se 0.510 0.327 0.880
Se 0.980 0.169 0.018
S 0.652 0.071 0.151
S 0.688 0.470 0.875
S 0.275 0.666 0.690
S 0.652 0.325 0.315
S 0.024 0.571 0.445
S 0.850 0.710 0.333
S 0.532 0.975 0.395
S 0.637 0.808 0.677
S 0.900 0.306 0.267
S 0.675 0.056 0.875
S 0.158 0.953 0.291
S 0.865 0.095 0.789
S 0.311 0.452 0.640
S 0.171 0.297 0.729
S 0.583 0.564 0.513
S 0.907 0.974 0.487
S 0.236 0.150 0.051
S 0.295 0.085 0.689
S 0.228 0.111 0.539
S 0.861 0.618 0.681
S 0.499 0.754 0.185
S 0.895 0.959 0.120
S 0.743 0.235 0.660
S 0.417 0.181 0.455
Ca has 7 S at 2.71–3.20 Å; Hf has 7 or 8 S at 2.45–2.89 Å; Se has 1 to 5 S at 2.14–4.13 Å, counting non-bonded contacts; S–S contacts of 2.00–2.18 Å.

The relaxation of S10 on the coarser k-mesh, printed by the script:
step   energy/eV  volume/Å³  force/(eV/Å)  pressure/GPa  cycles
   1  -489.56565    926.787        0.3729         0.419       5
   2  -489.56903    945.445        0.3673         0.094      11
   3  -489.62114    937.508        0.0982         0.014      11
   4  -489.62918    936.218        0.0621           0.1      12
   5  -489.63175    936.935        0.0181         0.072      13

VASP's OSZICAR for S10, on the final 3×3×2 k-mesh:
       N       E                     dE             d eps       ncg     rms          rms(c)
DAV:   1    -0.489672875423E+03   -0.48967E+03   -0.92664E+00  3824   0.910E+00    0.501E+01
DAV:   2    -0.489655208775E+03    0.17667E-01   -0.73750E-01  5608   0.375E+00    0.455E+01
DAV:   3    -0.490328532938E+03   -0.67332E+00   -0.34631E+00  5040   0.522E+00    0.115E+02
DAV:   4    -0.489603587527E+03    0.72495E+00   -0.22428E+00  4984   0.474E+00    0.396E+00
DAV:   5    -0.489634276139E+03   -0.30689E-01   -0.33040E-01  4760   0.141E+00    0.704E+00
DAV:   6    -0.489634328412E+03   -0.52273E-04   -0.14568E-02  5016   0.473E-01    0.378E+00
DAV:   7    -0.489633914584E+03    0.41383E-03   -0.17142E-03  5256   0.127E-01    0.160E+00
DAV:   8    -0.489633829642E+03    0.84942E-04   -0.55473E-04  5240   0.624E-02    0.328E-01
DAV:   9    -0.489633833344E+03   -0.37021E-05   -0.64238E-05  3752   0.233E-02
   1 F= -.48963383E+03 E0= -.48963383E+03  d E =-.582460E-14

S11, as DFT relaxed it:
P1; a 8.278, b 9.120, c 13.611, α 80.4, β 87.1, γ 70.2
Ca 0.706 0.766 0.451
Ca 0.107 0.247 0.470
Hf 0.132 0.595 0.303
Hf 0.377 0.895 0.698
Hf 0.197 0.768 0.504
Se 0.882 0.230 0.922
Se 0.562 0.059 0.114
Se 0.212 0.189 0.255
Se 0.937 0.614 0.886
Se 0.963 0.119 0.091
Se 0.705 0.218 0.171
Se 0.506 0.956 0.869
Se 0.180 0.548 0.103
S 0.288 0.704 0.159
S 0.337 0.816 0.880
S 0.699 0.781 0.663
S 0.350 0.317 0.325
S 0.920 0.981 0.438
S 0.084 0.889 0.324
S 0.443 0.605 0.398
S 0.353 0.629 0.673
S 0.902 0.450 0.298
S 0.328 0.212 0.876
S 0.821 0.695 0.262
S 0.263 0.304 0.732
S 0.615 0.022 0.621
S 0.777 0.080 0.719
S 0.364 0.952 0.500
S 0.063 0.562 0.493
S 0.935 0.713 0.020
S 0.681 0.316 0.702
S 0.749 0.393 0.556
S 0.115 0.803 0.683
S 0.443 0.972 0.247
S 0.751 0.481 0.919
S 0.138 0.163 0.687
S 0.562 0.375 0.469
Ca has 6 S at 2.79–3.18 Å; Hf has 6 or 7 S at 2.48–2.70 Å; Se has 1 to 6 S at 2.16–4.06 Å, counting non-bonded contacts; S–S contacts of 2.01–2.17 Å.

The relaxation of S11 on the coarser k-mesh, printed by the script:
step   energy/eV  volume/Å³  force/(eV/Å)  pressure/GPa  cycles
   1  -489.41737    939.907        0.3342         0.441      12
   2  -489.42557    958.818        0.3298         0.122      10
   3  -489.46544     956.46        0.0827        -0.023      12
   4  -489.46859    952.342        0.0624         0.098      10
   5  -489.47222    953.452         0.024         0.079      13

VASP's OSZICAR for S11, on the final 3×3×2 k-mesh:
       N       E                     dE             d eps       ncg     rms          rms(c)
DAV:   1    -0.489508041624E+03   -0.48951E+03   -0.92343E+00  3816   0.903E+00    0.505E+01
DAV:   2    -0.489498582639E+03    0.94590E-02   -0.67720E-01  5664   0.373E+00    0.453E+01
DAV:   3    -0.489962342333E+03   -0.46376E+00   -0.24623E+00  5016   0.431E+00    0.104E+02
DAV:   4    -0.489462042963E+03    0.50030E+00   -0.15543E+00  4944   0.387E+00    0.481E+00
DAV:   5    -0.489481923478E+03   -0.19881E-01   -0.21253E-01  4760   0.113E+00    0.636E+00
DAV:   6    -0.489481863176E+03    0.60302E-04   -0.10118E-02  5144   0.407E-01    0.348E+00
DAV:   7    -0.489481541132E+03    0.32204E-03   -0.14751E-03  5072   0.107E-01    0.120E+00
DAV:   8    -0.489481502942E+03    0.38190E-04   -0.29855E-04  5280   0.488E-02    0.251E-01
DAV:   9    -0.489481498925E+03    0.40163E-05   -0.17370E-05  2672   0.155E-02
   1 F= -.48948150E+03 E0= -.48948150E+03  d E =-.111656E-11

S12, as DFT relaxed it:
P1; a 8.442, b 8.890, c 13.979, α 72.7, β 85.5, γ 73.5
Ca 0.749 0.785 0.464
Ca 0.149 0.237 0.481
Hf 0.141 0.656 0.297
Hf 0.416 0.843 0.704
Hf 0.233 0.767 0.502
Se 0.967 0.336 0.031
Se 0.469 0.298 0.067
Se 0.721 0.021 0.256
Se 0.065 0.502 0.889
Se 0.889 0.146 0.975
Se 0.612 0.244 0.923
Se 0.512 0.880 0.887
Se 0.886 0.744 0.052
S 0.218 0.859 0.142
S 0.412 0.682 0.881
S 0.730 0.768 0.673
S 0.302 0.368 0.303
S 0.973 0.997 0.459
S 0.105 0.956 0.331
S 0.434 0.655 0.372
S 0.389 0.579 0.669
S 0.050 0.405 0.287
S 0.288 0.087 0.906
S 0.827 0.754 0.271
S 0.264 0.235 0.764
S 0.633 0.019 0.623
S 0.804 0.085 0.700
S 0.411 0.949 0.503
S 0.085 0.565 0.491
S 0.923 0.755 0.895
S 0.719 0.331 0.660
S 0.762 0.417 0.505
S 0.163 0.744 0.684
S 0.488 0.059 0.174
S 0.155 0.682 0.102
S 0.175 0.100 0.694
S 0.559 0.408 0.434
Ca has 6 or 7 S at 2.74–3.24 Å; Hf has 7 or 8 S at 2.47–2.77 Å; Se has 1 to 7 S at 2.17–4.22 Å, counting non-bonded contacts; S–S contacts of 2.01–2.17 Å.

The relaxation of S12 on the coarser k-mesh, printed by the script:
step   energy/eV  volume/Å³  force/(eV/Å)  pressure/GPa  cycles
   1  -489.45357    945.573        0.3208         0.419      11
   2  -489.46673     964.61        0.3115         0.067      11
   3  -489.50733    961.061        0.1097         0.036      10
   4  -489.51106    958.762        0.0556         0.079      12
   5  -489.51383    960.105        0.0211         0.054      12

VASP's OSZICAR for S12, on the final 3×3×2 k-mesh:
       N       E                     dE             d eps       ncg     rms          rms(c)
DAV:   1    -0.489553330115E+03   -0.48955E+03   -0.92765E+00  3856   0.908E+00    0.505E+01
DAV:   2    -0.489544316910E+03    0.90132E-02   -0.68130E-01  5632   0.370E+00    0.453E+01
DAV:   3    -0.490078702300E+03   -0.53439E+00   -0.28733E+00  5000   0.475E+00    0.103E+02
DAV:   4    -0.489498990958E+03    0.57971E+00   -0.17952E+00  4936   0.423E+00    0.531E+00
DAV:   5    -0.489524235413E+03   -0.25244E-01   -0.28043E-01  4648   0.127E+00    0.680E+00
DAV:   6    -0.489524195110E+03    0.40302E-04   -0.13504E-02  5112   0.476E-01    0.372E+00
DAV:   7    -0.489523827127E+03    0.36798E-03   -0.18100E-03  5168   0.123E-01    0.143E+00
DAV:   8    -0.489523774044E+03    0.53083E-04   -0.45954E-04  5272   0.580E-02    0.401E-01
DAV:   9    -0.489523770351E+03    0.36933E-05   -0.41171E-05  3608   0.206E-02
   1 F= -.48952377E+03 E0= -.48952377E+03  d E =-.850982E-51

S13, as DFT relaxed it:
P1; a 8.838, b 10.020, c 12.182, α 71.8, β 85.3, γ 65.7
Ca 0.799 0.779 0.071
Ca 0.108 0.001 0.838
Hf 0.755 0.361 0.125
Hf 0.024 0.979 0.177
Hf 0.404 0.690 0.138
Se 0.495 0.839 0.750
Se 0.078 0.609 0.369
Se 0.552 0.034 0.392
Se 0.144 0.432 0.977
Se 0.521 0.801 0.470
Se 0.349 0.983 0.133
Se 0.511 0.081 0.667
Se 0.113 0.039 0.556
S 0.452 0.900 0.980
S 0.690 0.560 0.227
S 0.870 0.541 0.970
S 0.734 0.128 0.062
S 0.048 0.199 0.239
S 0.490 0.528 0.995
S 0.246 0.735 0.324
S 0.803 0.980 0.844
S 0.918 0.197 0.981
S 0.959 0.825 0.763
S 0.113 0.797 0.052
S 0.857 0.818 0.280
S 0.954 0.291 0.507
S 0.661 0.709 0.638
S 0.141 0.486 0.681
S 0.928 0.933 0.588
S 0.296 0.598 0.648
S 0.855 0.140 0.315
S 0.654 0.306 0.685
S 0.441 0.412 0.160
S 0.376 0.177 0.494
S 0.483 0.484 0.557
S 0.216 0.317 0.840
S 0.873 0.338 0.659
Ca has 6 or 7 S at 2.75–3.29 Å; Hf has 6 to 8 S at 2.47–2.76 Å; Se has 1 or 2 S at 2.20–2.25 Å; S–S contacts of 2.04–2.09 Å.

The relaxation of S13 on the coarser k-mesh, printed by the script:
step   energy/eV  volume/Å³  force/(eV/Å)  pressure/GPa  cycles
   1  -489.38374    922.965        0.2154          0.43      12
   2  -489.38747    941.537        0.2117         0.057      11
   3  -489.42451    933.382        0.0509         0.036      10
   4  -489.42763      932.6        0.0239         0.072      14

VASP's OSZICAR for S13, on the final 3×3×2 k-mesh:
       N       E                     dE             d eps       ncg     rms          rms(c)
DAV:   1    -0.489415847602E+03   -0.48942E+03   -0.94248E+00  3848   0.901E+00    0.497E+01
DAV:   2    -0.489412330290E+03    0.35173E-02   -0.63951E-01  5576   0.373E+00    0.442E+01
DAV:   3    -0.489705161292E+03   -0.29283E+00   -0.16104E+00  4896   0.372E+00    0.909E+01
DAV:   4    -0.489385482223E+03    0.31968E+00   -0.96435E-01  4928   0.320E+00    0.475E+00
DAV:   5    -0.489396779977E+03   -0.11298E-01   -0.12092E-01  4648   0.863E-01    0.627E+00
DAV:   6    -0.489396784445E+03   -0.44676E-05   -0.68310E-03  5328   0.333E-01    0.318E+00
DAV:   7    -0.489396578115E+03    0.20633E-03   -0.61706E-04  5264   0.794E-02    0.119E+00
DAV:   8    -0.489396497868E+03    0.80246E-04   -0.22123E-04  5256   0.431E-02    0.425E-01
DAV:   9    -0.489396509183E+03   -0.11315E-04   -0.42430E-05  3496   0.189E-02    0.206E-01
DAV:  10    -0.489396512670E+03   -0.34867E-05   -0.51597E-06  2320   0.123E-02
   1 F= -.48939651E+03 E0= -.48939651E+03  d E =-.402097E-19

S14, as DFT relaxed it:
P1; a 8.094, b 8.583, c 14.322, α 77.1, β 89.1, γ 74.2
Ca 0.251 0.813 0.464
Ca 0.874 0.326 0.468
Hf 0.827 0.075 0.299
Hf 0.601 0.526 0.688
Hf 0.766 0.772 0.493
Se 0.049 0.525 0.077
Se 0.493 0.663 0.010
Se 0.402 0.503 0.266
Se 0.177 0.185 0.975
Se 0.076 0.644 0.917
Se 0.430 0.740 0.158
Se 0.519 0.343 0.862
Se 0.809 0.210 0.099
S 0.651 0.050 0.162
S 0.723 0.462 0.856
S 0.282 0.681 0.678
S 0.685 0.380 0.296
S 0.032 0.597 0.433
S 0.855 0.750 0.321
S 0.526 0.012 0.389
S 0.649 0.820 0.660
S 0.065 0.229 0.303
S 0.663 0.064 0.859
S 0.144 0.991 0.279
S 0.866 0.096 0.784
S 0.312 0.468 0.630
S 0.181 0.306 0.721
S 0.582 0.578 0.500
S 0.910 0.993 0.483
S 0.016 0.023 0.040
S 0.261 0.799 0.919
S 0.241 0.131 0.537
S 0.876 0.631 0.664
S 0.313 0.095 0.685
S 0.258 0.286 0.089
S 0.753 0.243 0.653
S 0.437 0.204 0.460
Ca has 7 or 8 S at 2.75–3.27 Å; Hf has 7 S at 2.46–2.87 Å; Se has 1 to 5 S at 2.16–3.72 Å, counting non-bonded contacts; S–S contacts of 1.99–2.17 Å.

The relaxation of S14 on the coarser k-mesh, printed by the script:
step   energy/eV  volume/Å³  force/(eV/Å)  pressure/GPa  cycles
   1  -489.44751    920.843        0.3647         0.436      12
   2  -489.45338    939.378        0.3626         0.099      10
   3  -489.50078    932.455        0.0674         0.049      11
   4  -489.50176    931.469        0.0507         0.077      13
   5  -489.50473    931.868         0.029         0.067      13

VASP's OSZICAR for S14, on the final 3×3×2 k-mesh:
       N       E                     dE             d eps       ncg     rms          rms(c)
DAV:   1    -0.489545429461E+03   -0.48955E+03   -0.92227E+00  3880   0.905E+00    0.509E+01
DAV:   2    -0.489532851860E+03    0.12578E-01   -0.69283E-01  5656   0.377E+00    0.452E+01
DAV:   3    -0.489969045391E+03   -0.43619E+00   -0.24935E+00  5000   0.430E+00    0.925E+01
DAV:   4    -0.489494549942E+03    0.47450E+00   -0.14797E+00  4944   0.374E+00    0.434E+00
DAV:   5    -0.489514187517E+03   -0.19638E-01   -0.22188E-01  4712   0.114E+00    0.542E+00
DAV:   6    -0.489514218080E+03   -0.30563E-04   -0.10180E-02  5112   0.415E-01    0.221E+00
DAV:   7    -0.489514091860E+03    0.12622E-03   -0.12195E-03  4992   0.102E-01    0.614E-01
DAV:   8    -0.489514075963E+03    0.15897E-04   -0.18685E-04  5024   0.422E-02    0.344E-01
DAV:   9    -0.489514075657E+03    0.30613E-06   -0.11012E-05  2600   0.129E-02
   1 F= -.48951408E+03 E0= -.48951408E+03  d E =-.141728E-12

S614, as DFT relaxed it:
P1; a 3.813, b 14.973, c 15.851, α 69.1, β 88.2, γ 86.6
Ca 0.744 0.880 0.477
Ca 0.608 0.386 0.345
Hf 0.149 0.563 0.519
Hf 0.166 0.172 0.225
Hf 0.136 0.124 0.573
Se 0.007 0.158 0.837
Se 0.236 0.727 0.984
Se 0.609 0.727 0.212
Se 0.235 0.869 0.170
Se 0.245 0.073 0.982
Se 0.323 0.885 0.876
Se 0.895 0.689 0.882
Se 0.662 0.962 0.947
S 0.112 0.285 0.459
S 0.102 0.526 0.368
S 0.137 0.359 0.217
S 0.213 0.931 0.584
S 0.058 0.465 0.886
S 0.287 0.725 0.532
S 0.223 0.987 0.339
S 0.231 0.297 0.792
S 0.203 0.701 0.754
S 0.640 0.189 0.335
S 0.030 0.472 0.097
S 0.672 0.432 0.559
S 0.611 0.192 0.645
S 0.282 0.602 0.236
S 0.710 0.095 0.161
S 0.915 0.822 0.671
S 0.941 0.333 0.893
S 0.978 0.899 0.286
S 0.652 0.516 0.641
S 0.371 0.462 0.994
S 0.646 0.087 0.466
S 0.569 0.687 0.432
S 0.653 0.245 0.109
S 0.640 0.042 0.688
Ca has 7 or 10 S at 2.68–3.33 Å; Hf has 8 S at 2.43–2.85 Å; Se has 1 to 5 S at 2.17–4.52 Å, counting non-bonded contacts; S–S contacts of 2.02–2.13 Å.

The relaxation of S614 on the coarser k-mesh, printed by the script:
step   energy/eV  volume/Å³  force/(eV/Å)  pressure/GPa  cycles
   1  -488.77836    829.038         0.217         0.689      14
   2  -488.79873    845.723         0.214         0.165      12
   3  -488.83546    843.607        0.0352         0.061      11

VASP's OSZICAR for S614, on the final 6×2×2 k-mesh:
       N       E                     dE             d eps       ncg     rms          rms(c)
DAV:   1     0.174832611242E+04    0.17483E+04   -0.11861E+05  5320   0.151E+03
DAV:   2    -0.277875748593E+03   -0.20262E+04   -0.19363E+04  6320   0.319E+02
DAV:   3    -0.552534058698E+03   -0.27466E+03   -0.26951E+03  8760   0.150E+02
DAV:   4    -0.561656536662E+03   -0.91225E+01   -0.89647E+01  8152   0.330E+01
DAV:   5    -0.562242777492E+03   -0.58624E+00   -0.58206E+00  9528   0.914E+00
DAV:   6    -0.562260362276E+03   -0.17585E-01   -0.17513E-01  8744   0.139E+00    0.922E+01
DAV:   7    -0.496916770953E+03    0.65344E+02   -0.83473E+00  6880   0.876E+00    0.927E+01
DAV:   8    -0.499460534536E+03   -0.25438E+01   -0.99386E-01  7592   0.333E+00    0.951E+01
DAV:   9    -0.542132052333E+03   -0.42672E+02   -0.17806E+02  6456   0.432E+01    0.421E+01
DAV:  10    -0.487397377416E+03    0.54735E+02   -0.11059E+02  8330   0.340E+01    0.476E+01
DAV:  11    -0.494577954320E+03   -0.71806E+01   -0.15105E+01  7200   0.995E+00    0.389E+01
DAV:  12    -0.492575349399E+03    0.20026E+01   -0.35719E+00  8456   0.475E+00    0.262E+01
DAV:  13    -0.489030874369E+03    0.35445E+01   -0.13326E+01  6400   0.105E+01    0.237E+01
DAV:  14    -0.489739347979E+03   -0.70847E+00   -0.68131E+00  8168   0.729E+00    0.741E+00
DAV:  15    -0.489113665041E+03    0.62568E+00   -0.42562E-01  7944   0.284E+00    0.570E+00
DAV:  16    -0.488924237909E+03    0.18943E+00   -0.50750E-01  8088   0.196E+00    0.472E+00
DAV:  17    -0.488939567985E+03   -0.15330E-01   -0.14782E-01  7568   0.988E-01    0.211E+00
DAV:  18    -0.488897756241E+03    0.41812E-01   -0.27517E-02  7648   0.616E-01    0.188E+00
DAV:  19    -0.488859942153E+03    0.37814E-01   -0.39371E-02  7808   0.630E-01    0.176E+00
DAV:  20    -0.488842039421E+03    0.17903E-01   -0.46905E-02  8400   0.624E-01    0.936E-01
DAV:  21    -0.488842070632E+03   -0.31211E-04   -0.13882E-02  6816   0.290E-01    0.105E+00
DAV:  22    -0.488840333115E+03    0.17375E-02   -0.43064E-03  8168   0.252E-01    0.853E-01
DAV:  23    -0.488841491742E+03   -0.11586E-02   -0.16003E-02  7080   0.467E-01    0.522E-01
DAV:  24    -0.488840849717E+03    0.64203E-03   -0.55422E-03  7016   0.194E-01    0.347E-01
DAV:  25    -0.488840299161E+03    0.55056E-03   -0.81023E-04  8088   0.101E-01    0.293E-01
DAV:  26    -0.488840075858E+03    0.22330E-03   -0.37042E-04  6984   0.552E-02    0.263E-01
DAV:  27    -0.488839503744E+03    0.57211E-03   -0.77358E-04  7024   0.869E-02    0.215E-01
DAV:  28    -0.488838968225E+03    0.53552E-03   -0.80054E-04  7768   0.874E-02    0.149E-01
DAV:  29    -0.488839006871E+03   -0.38646E-04   -0.30278E-04  6240   0.400E-02    0.199E-01
DAV:  30    -0.488839036574E+03   -0.29703E-04   -0.10911E-05  3792   0.191E-02    0.211E-01
DAV:  31    -0.488839045913E+03   -0.93393E-05   -0.79128E-06  3376   0.158E-02
   1 F= -.48883905E+03 E0= -.48883905E+03  d E =-.473852E-14

S361, as DFT relaxed it:
P1; a 3.784, b 14.653, c 17.023, α 65.9, β 88.3, γ 89.4
Ca 0.547 0.327 0.512
Ca 0.570 0.717 0.699
Hf 0.059 0.025 0.513
Hf 0.087 0.412 0.939
Hf 0.053 0.656 0.441
Se 0.116 0.877 0.173
Se 0.168 0.741 0.024
Se 0.009 0.150 0.855
Se 0.417 0.010 0.887
Se 0.975 0.046 0.096
Se 0.957 0.525 0.280
Se 0.029 0.878 0.889
Se 0.523 0.812 0.096
S 0.074 0.700 0.578
S 0.092 0.874 0.665
S 0.058 0.591 0.809
S 0.049 0.488 0.419
S 0.115 0.349 0.105
S 0.052 0.221 0.449
S 0.834 0.182 0.724
S 0.116 0.096 0.200
S 0.953 0.274 0.317
S 0.295 0.559 0.646
S 0.783 0.651 0.886
S 0.547 0.915 0.489
S 0.555 0.793 0.388
S 0.333 0.964 0.718
S 0.601 0.386 0.842
S 0.628 0.394 0.292
S 0.427 0.222 0.154
S 0.042 0.315 0.636
S 0.598 0.062 0.396
S 0.579 0.516 0.982
S 0.532 0.536 0.542
S 0.528 0.076 0.596
S 0.576 0.281 0.971
S 0.571 0.692 0.329
Ca has 7 or 8 S at 2.76–3.31 Å; Hf has 8 S at 2.56–2.71 Å; Se has 1 to 5 S at 2.20–3.96 Å, counting non-bonded contacts; S–S contacts of 2.04–2.16 Å.

The relaxation of S361 on the coarser k-mesh, printed by the script:
step   energy/eV  volume/Å³  force/(eV/Å)  pressure/GPa  cycles
   1  -488.81324    849.662        0.2615         0.667      12
   2  -488.82507     866.76        0.2469         0.251      11
   3  -488.86645    862.561        0.0553         0.029      11
   4  -488.86942    860.844         0.033         0.094      14

VASP's OSZICAR for S361, on the final 6×2×2 k-mesh:
       N       E                     dE             d eps       ncg     rms          rms(c)
DAV:   1    -0.490300450336E+03   -0.49030E+03   -0.10947E+01  7000   0.126E+01    0.339E+01
DAV:   2    -0.489249540674E+03    0.10509E+01   -0.38140E+01  7088   0.107E+01    0.354E+01
DAV:   3    -0.489199477227E+03    0.50063E-01   -0.15977E+00  7240   0.328E+00    0.400E+01
DAV:   4    -0.490280232895E+03   -0.10808E+01   -0.82891E-01  7032   0.433E+00    0.760E+01
DAV:   5    -0.488788005385E+03    0.14922E+01   -0.21166E+00  7248   0.924E+00    0.133E+01
DAV:   6    -0.489036811709E+03   -0.24881E+00   -0.25515E+00  6992   0.281E+00    0.104E+01
DAV:   7    -0.489070812178E+03   -0.34000E-01   -0.24554E-01  9552   0.133E+00    0.100E+01
DAV:   8    -0.489042014344E+03    0.28798E-01   -0.69281E-03  7168   0.298E-01    0.887E+00
DAV:   9    -0.488935481134E+03    0.10653E+00   -0.22526E-01  6528   0.112E+00    0.472E+00
DAV:  10    -0.488924728183E+03    0.10753E-01   -0.12224E-01  8416   0.887E-01    0.177E+00
DAV:  11    -0.488916847128E+03    0.78811E-02   -0.84999E-03  7840   0.295E-01    0.125E+00
DAV:  12    -0.488911651513E+03    0.51956E-02   -0.84410E-03  7776   0.225E-01    0.102E+00
DAV:  13    -0.488910082382E+03    0.15691E-02   -0.40896E-03  8616   0.176E-01    0.786E-01
DAV:  14    -0.488909748171E+03    0.33421E-03   -0.14389E-03  8032   0.978E-02    0.508E-01
DAV:  15    -0.488909803869E+03   -0.55698E-04   -0.40981E-04  8312   0.663E-02    0.263E-01
DAV:  16    -0.488909628881E+03    0.17499E-03   -0.37970E-04  7672   0.525E-02    0.104E-01
DAV:  17    -0.488909636968E+03   -0.80865E-05   -0.11550E-04  7968   0.253E-02    0.120E-01
DAV:  18    -0.488909613239E+03    0.23728E-04   -0.12472E-05  4408   0.136E-02    0.111E-01
DAV:  19    -0.488909587654E+03    0.25585E-04   -0.81853E-05  7032   0.216E-02    0.458E-02
DAV:  20    -0.488909586434E+03    0.12205E-05   -0.15628E-05  3944   0.115E-02
   1 F= -.48890959E+03 E0= -.48890959E+03  d E =-.174296E-11

CaS2, as DFT relaxed it:
I4/mcm; a 5.889, b 5.889, c 7.139, α 90.0, β 90.0, γ 90.0
Ca 4a 0.000 0.000 0.250
S 8h 0.874 0.374 0.500
Ca has 8 S at 2.93 Å; S–S contacts of 2.10 Å.

The relaxation of CaS2 on the coarser k-mesh, printed by the script:
step  energy/eV  volume/Å³  force/(eV/Å)  pressure/GPa  cycles
   1  -64.36555    125.781        0.0368        -0.928       7
   2   -64.3712    123.281        0.0388         0.299      10
   3  -64.37182    123.785        0.0028         0.061      11

VASP's OSZICAR for CaS2, on the final 5×5×6 k-mesh:
       N       E                     dE             d eps       ncg     rms          rms(c)
DAV:   1    -0.643885234742E+02   -0.64389E+02   -0.14955E+00  5728   0.646E+00    0.175E+00
DAV:   2    -0.643726608834E+02    0.15863E-01   -0.92596E-02  6544   0.250E+00    0.143E+00
DAV:   3    -0.643721407303E+02    0.52015E-03   -0.18637E-02  6224   0.637E-01    0.477E-01
DAV:   4    -0.643722948344E+02   -0.15410E-03   -0.28837E-03  5880   0.324E-01    0.310E-01
DAV:   5    -0.643723012659E+02   -0.64315E-05   -0.24782E-04  5856   0.102E-01    0.108E-01
DAV:   6    -0.643722914233E+02    0.98426E-05   -0.28503E-05  6136   0.334E-02    0.290E-02
DAV:   7    -0.643722923114E+02   -0.88816E-06   -0.63735E-06  4504   0.138E-02
   1 F= -.64372292E+02 E0= -.64372292E+02  d E =-.262779E-17

Ca6SeS5, as DFT relaxed it:
C2/m; a 6.995, b 12.114, c 6.993, α 90.0, β 109.5, γ 90.0
Ca 8j 0.746 0.830 0.747
Ca 4i 0.745 0.000 0.254
Se 2a 0.000 0.000 0.000
S 4h 0.500 0.666 0.500
S 4g 0.500 0.833 0.000
S 2d 0.500 0.000 0.500
Ca has 5 S at 2.81–2.86 Å; Se has 12 S at 4.03–4.04 Å, none of them bonded to it.

The relaxation of Ca6SeS5 on the coarser k-mesh, printed by the script:
step   energy/eV  volume/Å³  force/(eV/Å)  pressure/GPa  cycles
   1  -152.90449    285.586        0.0356        -1.257       9
   2  -152.92974    279.912        0.0359        -0.088      11
   3  -152.93026    279.323        0.0044         0.057      12

VASP's OSZICAR for Ca6SeS5, on the final 4×4×4 k-mesh:
       N       E                     dE             d eps       ncg     rms          rms(c)
DAV:   1    -0.152933177693E+03   -0.15293E+03   -0.29507E+00  4080   0.988E+00    0.206E+00
DAV:   2    -0.152934579296E+03   -0.14016E-02   -0.21001E-01  5248   0.356E+00    0.218E+00
DAV:   3    -0.152932907342E+03    0.16720E-02   -0.12948E-02  5216   0.782E-01    0.181E+00
DAV:   4    -0.152930894144E+03    0.20132E-02   -0.11076E-02  5144   0.601E-01    0.325E-01
DAV:   5    -0.152931080393E+03   -0.18625E-03   -0.23018E-03  5184   0.293E-01    0.545E-02
DAV:   6    -0.152931084838E+03   -0.44450E-05   -0.92460E-05  4936   0.773E-02    0.686E-02
DAV:   7    -0.152931088870E+03   -0.40312E-05   -0.63255E-06  3160   0.192E-02    0.158E-02
DAV:   8    -0.152931089084E+03   -0.21410E-06   -0.47558E-06  3032   0.203E-02
   1 F= -.15293109E+03 E0= -.15293109E+03  d E =-.170098E-32

Ca2HfS4, as DFT relaxed it:
Cmmm; a 8.071, b 11.111, c 3.813, α 90.0, β 90.0, γ 90.0
Ca 4f 0.250 0.750 0.500
Hf 2b 0.500 0.000 0.000
S 4h 0.716 0.000 0.500
S 4i 0.500 0.230 0.000
Ca has 6 S at 2.79 Å; Hf has 6 S at 2.55–2.58 Å.

The relaxation of Ca2HfS4 on the coarser k-mesh, printed by the script:
step   energy/eV  volume/Å³  force/(eV/Å)  pressure/GPa  cycles
   1  -117.50299    174.588        0.0342        -1.009      10
   2  -117.51437    171.119        0.0324        -0.044      10
   3  -117.51513    170.975        0.0024         0.051      10

VASP's OSZICAR for Ca2HfS4, on the final 6×4×4 k-mesh:
       N       E                     dE             d eps       ncg     rms          rms(c)
DAV:   1    -0.117699587073E+03   -0.11770E+03   -0.30581E+00  3456   0.102E+01    0.386E+01
DAV:   2    -0.117525482127E+03    0.17410E+00   -0.40657E-01  3728   0.419E+00    0.292E+01
DAV:   3    -0.117581166560E+03   -0.55684E-01   -0.49932E-01  3704   0.349E+00    0.118E+01
DAV:   4    -0.117518489428E+03    0.62677E-01   -0.21845E-01  3576   0.259E+00    0.150E+00
DAV:   5    -0.117520209896E+03   -0.17205E-02   -0.25538E-02  3592   0.735E-01    0.882E-01
DAV:   6    -0.117520343230E+03   -0.13333E-03   -0.16179E-03  4056   0.257E-01    0.553E-01
DAV:   7    -0.117520313828E+03    0.29402E-04   -0.26939E-04  3840   0.745E-02    0.487E-01
DAV:   8    -0.117520318294E+03   -0.44657E-05   -0.47613E-05  4000   0.431E-02    0.502E-02
DAV:   9    -0.117520317673E+03    0.62016E-06   -0.80781E-06  2944   0.128E-02
   1 F= -.11752032E+03 E0= -.11752032E+03  d E =-.143616E-17

Se2S, as DFT relaxed it:
C2; a 7.313, b 4.442, c 4.824, α 90.0, β 90.5, γ 90.0
Se 4c 0.885 0.102 0.175
S 2b 0.500 0.296 0.500
Se has 1 S at 2.24 Å.

The relaxation of Se2S on the coarser k-mesh, printed by the script:
step  energy/eV  volume/Å³  force/(eV/Å)  pressure/GPa  cycles
   1  -35.95847     95.475        0.1874        -1.027       8
   2  -35.97333     93.576        0.1887        -0.951       9
   3  -36.02525     85.774          0.22        -0.413      10
   4  -36.04853     79.067        0.2182         0.521      10
   5  -36.05157     78.331        0.0501         0.213       8
   6    -36.051     78.209        0.0173         0.039       7
   7  -36.05181      78.35        0.0079         0.005       8

VASP's OSZICAR for Se2S, on the final 6×6×5 k-mesh:
       N       E                     dE             d eps       ncg     rms          rms(c)
DAV:   1    -0.360528838298E+02   -0.36053E+02   -0.32977E-01  2720   0.339E+00    0.697E-01
DAV:   2    -0.360527815675E+02    0.10226E-03   -0.13247E-02  3496   0.616E-01    0.507E-01
DAV:   3    -0.360530880293E+02   -0.30646E-03   -0.19499E-03  3112   0.228E-01    0.174E-01
DAV:   4    -0.360531596323E+02   -0.71603E-04   -0.20976E-04  3480   0.800E-02    0.378E-02
DAV:   5    -0.360531601586E+02   -0.52633E-06   -0.27777E-05  3256   0.323E-02    0.113E-02
DAV:   6    -0.360531615109E+02   -0.13523E-05   -0.25126E-06  3392   0.793E-03    0.267E-03
DAV:   7    -0.360531615706E+02   -0.59696E-07   -0.35327E-07  2128   0.340E-03
   1 F= -.36053162E+02 E0= -.36053162E+02  d E =-.891256E-24

SeS, as DFT relaxed it:
P1; a 4.276, b 4.345, c 9.432, α 90.1, β 90.2, γ 118.2
Se 0.216 0.992 0.326
Se 0.219 0.996 0.837
Se 0.989 0.220 0.504
S 0.985 0.187 0.006
S 0.793 0.803 0.158
S 0.798 0.802 0.670
Se has 1 or 2 S at 2.23–2.25 Å; S–S contacts of 2.06 Å.

The relaxation of SeS on the coarser k-mesh, printed by the script:
step  energy/eV  volume/Å³  force/(eV/Å)  pressure/GPa  cycles
   1   -65.5897    182.458        0.1692        -0.729       9
   2  -65.61433    178.828          0.17        -0.634       9
   3  -65.67501     168.77        0.1711        -0.314       8
   4  -65.71088    159.656        0.1509         0.137      10
   5  -65.71951    152.896        0.0575         0.378      10
   6  -65.71982    154.323        0.0435         0.059      10
   7  -65.72003     155.38        0.0275        -0.101       9
   8  -65.72048    154.362        0.0143         0.064       9
   9  -65.72043    153.858        0.0165         0.125       9
  10  -65.72063    154.426        0.0065         0.035      10

VASP's OSZICAR for SeS, on the final 6×6×3 k-mesh:
       N       E                     dE             d eps       ncg     rms          rms(c)
DAV:   1    -0.657241954354E+02   -0.65724E+02   -0.78297E-01  3549   0.551E+00    0.120E+00
DAV:   2    -0.657235876059E+02    0.60783E-03   -0.37506E-02  4256   0.997E-01    0.840E-01
DAV:   3    -0.657239985515E+02   -0.41095E-03   -0.10362E-02  4487   0.558E-01    0.979E-02
DAV:   4    -0.657238444327E+02    0.15412E-03   -0.25285E-03  4158   0.270E-01    0.947E-02
DAV:   5    -0.657238400865E+02    0.43462E-05   -0.25589E-04  4316   0.787E-02    0.249E-02
DAV:   6    -0.657238452744E+02   -0.51879E-05   -0.20672E-05  4375   0.280E-02    0.221E-02
DAV:   7    -0.657238450674E+02    0.20695E-06   -0.61250E-06  3963   0.134E-02
   1 F= -.65723845E+02 E0= -.65723845E+02  d E =-.131737E-22

SeS2, as DFT relaxed it:
P1; a 4.546, b 6.262, c 6.271, α 78.9, β 69.6, γ 88.6
Se 0.908 0.078 0.689
Se 0.926 0.452 0.696
S 0.354 0.578 0.396
S 0.763 0.072 0.387
S 0.210 0.708 0.126
S 0.174 0.040 0.125
Se has 1 S at 2.21–2.22 Å; S–S contacts of 2.05–2.08 Å.

The relaxation of SeS2 on the coarser k-mesh, printed by the script:
step  energy/eV  volume/Å³  force/(eV/Å)  pressure/GPa  cycles
   1  -59.27263    188.739        0.1892        -0.567      10
   2  -59.28971    184.989        0.1946        -0.483       9
   3  -59.33314    175.392        0.1731        -0.253      10
   4  -59.35523    168.047        0.1408         0.063      10
   5  -59.36139    163.258        0.0793         0.142      10
   6  -59.36122     162.59        0.0804         0.275       8
   7  -59.36369    164.507        0.0177         0.045       9
   8  -59.36335    164.226        0.0293         0.076       9
   9    -59.364    164.038        0.0072         0.069       9

VASP's OSZICAR for SeS2, on the final 6×4×4 k-mesh:
       N       E                     dE             d eps       ncg     rms          rms(c)
DAV:   1    -0.593667443619E+02   -0.59367E+02   -0.83037E-01  3350   0.559E+00    0.143E+00
DAV:   2    -0.593648824713E+02    0.18619E-02   -0.40084E-02  3952   0.103E+00    0.994E-01
DAV:   3    -0.593650122708E+02   -0.12980E-03   -0.11871E-02  3794   0.557E-01    0.109E-01
DAV:   4    -0.593648209059E+02    0.19136E-03   -0.24074E-03  3952   0.254E-01    0.113E-01
DAV:   5    -0.593648236331E+02   -0.27272E-05   -0.24609E-04  4382   0.766E-02    0.262E-02
DAV:   6    -0.593648286222E+02   -0.49891E-05   -0.25377E-05  3992   0.301E-02    0.261E-02
DAV:   7    -0.593648282211E+02    0.40117E-06   -0.52230E-06  3906   0.127E-02
   1 F= -.59364828E+02 E0= -.59364828E+02  d E =-.161896E-19

SeS7, as DFT relaxed it:
P1; a 4.626, b 9.251, c 14.821, α 90.1, β 90.0, γ 90.5
Se 0.505 0.826 0.385
Se 0.486 0.175 0.385
Se 0.017 0.670 0.114
S 0.251 0.778 0.508
S 0.739 0.229 0.507
S 0.752 0.715 0.993
S 0.244 0.274 0.999
S 0.744 0.626 0.356
S 0.241 0.373 0.353
S 0.252 0.875 0.140
S 0.762 0.131 0.140
S 0.258 0.368 0.647
S 0.741 0.633 0.643
S 0.760 0.132 0.858
S 0.238 0.870 0.858
S 0.999 0.314 0.112
S 0.492 0.186 0.618
S 0.508 0.817 0.619
S 0.996 0.316 0.887
S 0.006 0.683 0.881
S 0.496 0.500 0.272
S 0.005 0.002 0.223
S 0.506 0.501 0.728
S 0.002 0.002 0.775
Se has 2 S at 2.21 Å; S–S contacts of 2.05–2.06 Å.

The relaxation of SeS7 on the coarser k-mesh, printed by the script:
step   energy/eV  volume/Å³  force/(eV/Å)  pressure/GPa  cycles
   1  -205.74991     750.98        0.2316        -0.819       9
   2  -205.83456    736.058        0.2299        -0.775       9
   3   -205.9781    710.457        0.2091        -0.675       8
   4  -206.09114    688.086        0.1934        -0.545      10
   5  -206.17374    668.054        0.1509        -0.366      10
   6  -206.22837    649.475        0.1238        -0.177       9
   7  -206.24443    630.983        0.0558          0.14       9
   8  -206.24432    630.668        0.0599         0.061       9
   9  -206.24821    634.268        0.0165         0.038       9

VASP's OSZICAR for SeS7, on the final 5×3×2 k-mesh:
       N       E                     dE             d eps       ncg     rms          rms(c)
DAV:   1    -0.206297403888E+03   -0.20630E+03   -0.39023E+00  3426   0.689E+00    0.337E+00
DAV:   2    -0.206274889035E+03    0.22515E-01   -0.13415E-01  3760   0.130E+00    0.225E+00
DAV:   3    -0.206277333447E+03   -0.24444E-02   -0.87998E-02  3784   0.830E-01    0.268E-01
DAV:   4    -0.206274913443E+03    0.24200E-02   -0.19948E-02  3456   0.454E-01    0.198E-01
DAV:   5    -0.206275086683E+03   -0.17324E-03   -0.27185E-03  3736   0.133E-01    0.115E-01
DAV:   6    -0.206275065364E+03    0.21319E-04   -0.20585E-04  3616   0.654E-02    0.506E-02
DAV:   7    -0.206275071346E+03   -0.59822E-05   -0.11567E-04  3720   0.352E-02    0.213E-02
DAV:   8    -0.206275067200E+03    0.41460E-05   -0.16853E-05  2560   0.142E-02
   1 F= -.20627507E+03 E0= -.20627507E+03  d E =-.139668E-15
